# Searches of neighbouring compositions: Tb2H5Cl

DFT here is VASP in r²SCAN+rVV10. “The potential” is a learned interatomic potential.

Tb5H11Cl4, as DFT relaxed it:
P3m1; a 3.700, b 3.700, c 22.795, α 90.0, β 90.0, γ 120.0
Tb 1b 0.333 0.667 0.216
Tb 1b 0.333 0.667 0.930
Tb 1c 0.667 0.333 0.787
Tb 1b 0.333 0.667 0.644
Tb 1a 0.000 0.000 0.358
H 1c 0.667 0.333 0.226
H 1a 0.000 0.000 0.261
H 1a 0.000 0.000 0.918
H 1c 0.667 0.333 0.886
H 1b 0.333 0.667 0.833
H 1a 0.000 0.000 0.787
H 1b 0.333 0.667 0.742
H 1a 0.000 0.000 0.656
H 1c 0.667 0.333 0.688
H 1c 0.667 0.333 0.348
H 1b 0.333 0.667 0.313
Cl 1a 0.000 0.000 0.138
Cl 1c 0.667 0.333 0.008
Cl 1c 0.667 0.333 0.567
Cl 1b 0.333 0.667 0.435
Tb has 10 or 11 H/Cl at 2.14–2.77 Å.

The relaxation of Tb5H11Cl4 on the coarser k-mesh, printed by the script:
step   energy/eV  volume/Å³  force/(eV/Å)  pressure/GPa  cycles
   1  -241.49408    268.108        0.1181         0.458      10
   2  -241.49239    273.497        0.1152        -0.287      10
   3  -241.49946    270.198        0.0112         0.003      10

VASP's OSZICAR for Tb5H11Cl4, on the final 7×7×1 k-mesh:
       N       E                     dE             d eps       ncg     rms          rms(c)
DAV:   1    -0.241533021399E+03   -0.24153E+03   -0.31987E+00  2456   0.822E+00    0.303E+00
DAV:   2    -0.241529367041E+03    0.36544E-02   -0.87311E-02  2872   0.107E+00    0.195E+00
DAV:   3    -0.241521345376E+03    0.80217E-02   -0.30896E-02  2768   0.623E-01    0.319E-01
DAV:   4    -0.241521297389E+03    0.47987E-04   -0.24376E-03  2768   0.216E-01    0.228E-01
DAV:   5    -0.241521112230E+03    0.18516E-03   -0.55427E-04  2824   0.960E-02    0.714E-02
DAV:   6    -0.241521107081E+03    0.51488E-05   -0.15009E-04  2696   0.447E-02    0.460E-02
DAV:   7    -0.241521090230E+03    0.16851E-04   -0.13099E-05  2352   0.195E-02    0.158E-02
DAV:   8    -0.241521084558E+03    0.56719E-05   -0.63160E-06  1928   0.159E-02
   1 F= -.24152108E+03 E0= -.24152108E+03  d E =-.293847E-25

Tb2H3Cl, as DFT relaxed it:
P-3m1; a 3.720, b 3.720, c 15.124, α 90.0, β 90.0, γ 120.0
Tb 2c 0.000 0.000 0.211
Tb 2d 0.333 0.667 0.600
H 2d 0.667 0.333 0.548
H 2c 0.000 0.000 0.355
H 2d 0.333 0.667 0.751
Cl 2d 0.333 0.667 0.098
Tb has 7 or 8 H/Cl at 2.18–2.74 Å.

The relaxation of Tb2H3Cl on the coarser k-mesh, printed by the script:
step   energy/eV  volume/Å³  force/(eV/Å)  pressure/GPa  cycles
   1  -170.97556    180.042         0.096         0.315      10
   2  -170.97281    183.664        0.0948        -0.541      10
   3  -170.97989    181.239          0.01          0.01      10

VASP's OSZICAR for Tb2H3Cl, on the final 10×10×3 k-mesh:
       N       E                     dE             d eps       ncg     rms          rms(c)
DAV:   1    -0.171065785721E+03   -0.17107E+03   -0.27773E+00  9415   0.860E+00    0.248E+00
DAV:   2    -0.170992077603E+03    0.73708E-01   -0.11593E+00 10473   0.296E+00    0.159E+00
DAV:   3    -0.170981277751E+03    0.10800E-01   -0.12005E-01  9844   0.141E+00    0.110E+00
DAV:   4    -0.170980709677E+03    0.56807E-03   -0.22889E-02  9456   0.611E-01    0.264E-01
DAV:   5    -0.170980629777E+03    0.79900E-04   -0.14193E-03 10147   0.162E-01    0.219E-01
DAV:   6    -0.170980541951E+03    0.87826E-04   -0.69245E-04  9544   0.113E-01    0.168E-01
DAV:   7    -0.170980544117E+03   -0.21664E-05   -0.18199E-04  9424   0.627E-02    0.235E-02
DAV:   8    -0.170980540843E+03    0.32743E-05   -0.18205E-05  9472   0.176E-02
   1 F= -.17098054E+03 E0= -.17097435E+03  d E =-.123719E-01

Tb2H4Cl, as DFT relaxed it:
P-3m1; a 3.700, b 3.700, c 15.756, α 90.0, β 90.0, γ 120.0
Tb 2c 0.000 0.000 0.707
Tb 2d 0.667 0.333 0.910
H 2d 0.667 0.333 0.277
H 2d 0.667 0.333 0.054
H 2d 0.667 0.333 0.769
H 2c 0.000 0.000 0.148
Cl 2d 0.667 0.333 0.594
Tb has 8 or 10 H/Cl at 2.15–2.78 Å.

The relaxation of Tb2H4Cl on the coarser k-mesh, printed by the script:
step   energy/eV  volume/Å³  force/(eV/Å)  pressure/GPa  cycles
   1  -178.88262    185.205        0.3012         0.483       8
   2  -178.88347     188.93        0.2968        -0.409      10
   3  -178.90099    186.986        0.0072        -0.047       9
   4  -178.89457    186.986        0.1109        -0.048       9
   5  -178.88391    183.265        0.1175         0.894       9
   6   -178.8988    186.784        0.0123        -0.029      10

VASP's OSZICAR for Tb2H4Cl, on the final 10×10×2 k-mesh:
       N       E                     dE             d eps       ncg     rms          rms(c)
DAV:   1    -0.178908435260E+03   -0.17891E+03   -0.22188E+00  3080   0.792E+00    0.244E+00
DAV:   2    -0.178908777766E+03   -0.34251E-03   -0.62347E-02  3744   0.100E+00    0.163E+00
DAV:   3    -0.178904593240E+03    0.41845E-02   -0.15598E-02  3344   0.531E-01    0.179E-01
DAV:   4    -0.178904690713E+03   -0.97474E-04   -0.17183E-03  3464   0.193E-01    0.175E-01
DAV:   5    -0.178904616808E+03    0.73905E-04   -0.13305E-04  3512   0.491E-02    0.849E-02
DAV:   6    -0.178904590064E+03    0.26745E-04   -0.45835E-05  3384   0.279E-02    0.271E-02
DAV:   7    -0.178904580852E+03    0.92116E-05   -0.72636E-06  2864   0.132E-02    0.513E-03
DAV:   8    -0.178904579965E+03    0.88688E-06   -0.16350E-06  1952   0.553E-03
   1 F= -.17890458E+03 E0= -.17889879E+03  d E =-.115705E-01

Tb4H9Cl2, as DFT relaxed it:
P-3m1; a 3.685, b 3.685, c 15.841, α 90.0, β 90.0, γ 120.0
Tb 2d 0.333 0.667 0.907
Tb 2c 0.000 0.000 0.294
H 2d 0.333 0.667 0.282
H 2c 0.000 0.000 0.149
H 1a 0.000 0.000 0.000
H 2d 0.667 0.333 0.939
H 2d 0.667 0.333 0.230
Cl 2d 0.333 0.667 0.594
Tb has 10 or 11 H/Cl at 2.14–2.77 Å.

The relaxation of Tb4H9Cl2 on the coarser k-mesh, printed by the script:
step   energy/eV  volume/Å³  force/(eV/Å)  pressure/GPa  cycles
   1  -182.48963      184.8        0.3598          0.29       8
   2  -182.48955    188.516        0.3468        -0.631      10
   3  -182.52119    186.078        0.1026         0.034      10
   4  -182.52541    186.266        0.0077        -0.073      10

VASP's OSZICAR for Tb4H9Cl2, on the final 10×10×2 k-mesh:
       N       E                     dE             d eps       ncg     rms          rms(c)
DAV:   1    -0.182539903973E+03   -0.18254E+03   -0.21563E+00  3416   0.750E+00    0.244E+00
DAV:   2    -0.182540524930E+03   -0.62096E-03   -0.68457E-02  4092   0.101E+00    0.162E+00
DAV:   3    -0.182536186468E+03    0.43385E-02   -0.14776E-02  3712   0.518E-01    0.212E-01
DAV:   4    -0.182536356669E+03   -0.17020E-03   -0.21887E-03  3636   0.204E-01    0.179E-01
DAV:   5    -0.182536283666E+03    0.73003E-04   -0.13190E-04  4056   0.467E-02    0.994E-02
DAV:   6    -0.182536251404E+03    0.32262E-04   -0.44727E-05  3572   0.259E-02    0.379E-02
DAV:   7    -0.182536239153E+03    0.12251E-04   -0.10143E-05  3240   0.145E-02    0.481E-03
DAV:   8    -0.182536239174E+03   -0.21058E-07   -0.20941E-06  1796   0.574E-03
   1 F= -.18253624E+03 E0= -.18252857E+03  d E =-.153447E-01

Tb4H11, as DFT relaxed it:
I4/mmm; a 5.172, b 5.172, c 10.316, α 90.0, β 90.0, γ 90.0
Tb 4c 0.500 0.000 0.000
Tb 4e 0.000 0.000 0.745
H 16m 0.738 0.262 0.621
H 4d 0.500 0.000 0.750
H 2b 0.500 0.500 0.000
Tb has 12 or 13 H at 2.22–2.59 Å.

The relaxation of Tb4H11 on the coarser k-mesh, printed by the script:
step   energy/eV  volume/Å³  force/(eV/Å)  pressure/GPa  cycles
   1  -172.18613    142.051        0.1141        -2.784      17
   2  -172.22146    137.282        0.0125         0.505      10
   3   -172.2234    137.981        0.0012        -0.019      15

VASP's OSZICAR for Tb4H11, on the final 7×7×7 k-mesh:
       N       E                     dE             d eps       ncg     rms          rms(c)
DAV:   1     0.102644560569E+03    0.10264E+03   -0.22233E+04  7064   0.112E+03
DAV:   2    -0.164822450914E+03   -0.26747E+03   -0.25169E+03  7156   0.323E+02
DAV:   3    -0.180064442204E+03   -0.15242E+02   -0.14904E+02  9164   0.568E+01
DAV:   4    -0.180355088943E+03   -0.29065E+00   -0.28844E+00  8836   0.715E+00
DAV:   5    -0.180360873214E+03   -0.57843E-02   -0.57809E-02 10112   0.884E-01
DAV:   6    -0.180360945585E+03   -0.72371E-04   -0.72356E-04  9344   0.943E-02    0.587E+01
DAV:   7    -0.173681197028E+03    0.66797E+01   -0.16558E+00  8068   0.744E+00    0.443E+01
DAV:   8    -0.172176230135E+03    0.15050E+01   -0.41964E+00  9096   0.917E+00    0.854E+00
DAV:   9    -0.172297130713E+03   -0.12090E+00   -0.67772E-01  8576   0.343E+00    0.761E+00
DAV:  10    -0.172311907986E+03   -0.14777E-01   -0.15281E-02  9244   0.603E-01    0.122E+01
DAV:  11    -0.172237589399E+03    0.74319E-01   -0.22969E-01  8896   0.228E+00    0.703E-01
DAV:  12    -0.172243295204E+03   -0.57058E-02   -0.57110E-02  8976   0.953E-01    0.115E+00
DAV:  13    -0.172243404342E+03   -0.10914E-03   -0.64433E-04  9132   0.131E-01    0.145E+00
DAV:  14    -0.172242542358E+03    0.86198E-03   -0.14392E-03  9028   0.222E-01    0.358E-01
DAV:  15    -0.172242723151E+03   -0.18079E-03   -0.10044E-03  9256   0.142E-01    0.456E-02
DAV:  16    -0.172242741514E+03   -0.18364E-04   -0.37853E-05  8472   0.317E-02    0.357E-02
DAV:  17    -0.172242743600E+03   -0.20856E-05   -0.12509E-05  8552   0.211E-02
   1 F= -.17224274E+03 E0= -.17223484E+03  d E =-.158057E-01  mag=     0.0126

H, as DFT relaxed it:
I4/mmm; a 3.337, b 3.337, c 4.481, α 90.0, β 90.0, γ 90.0
H 4e 0.000 0.000 0.917
H–H contacts of 0.74 Å.

The relaxation of H on the coarser k-mesh, printed by the script:
step  energy/eV  volume/Å³  force/(eV/Å)  pressure/GPa  cycles
   1   -6.82535      23.56        0.0418        -0.071       6
   2   -6.82517     23.091        0.0496        -0.036       6
   3   -6.82555     24.623        0.0082        -0.163       8
   4   -6.82559     25.058        0.0033        -0.183      10
   5   -6.82563     25.383        0.0002        -0.197       8
   6   -6.82574     25.602        0.0082        -0.185       7
   7   -6.82579     25.501             0          -0.2       7
   8   -6.82585     25.142        0.0129        -0.216       7
   9   -6.82586     24.956        0.0004         -0.19       6

VASP's OSZICAR for H, on the final 12×12×14 k-mesh:
       N       E                     dE             d eps       ncg     rms          rms(c)
DAV:   1    -0.682567062122E+01   -0.68257E+01   -0.37428E-02 14716   0.824E-01    0.790E-02
DAV:   2    -0.682577607924E+01   -0.10546E-03   -0.33707E-04 18918   0.681E-02    0.543E-02
DAV:   3    -0.682588349948E+01   -0.10742E-03   -0.19390E-04 15118   0.629E-02    0.107E-02
DAV:   4    -0.682587500511E+01    0.84944E-05   -0.16418E-05 15070   0.179E-02    0.649E-03
DAV:   5    -0.682587942151E+01   -0.44164E-05   -0.47685E-06 16522   0.105E-02    0.102E-03
DAV:   6    -0.682587900385E+01    0.41766E-06   -0.10377E-07 16858   0.145E-03
   1 F= -.68258790E+01 E0= -.68258790E+01  d E =-.757493E-16

The lowest states of the two searches for Tb5H13Cl2, in the potential:
group  atoms  Å³/atom  meV/atom
Cm        60    11.44       0.0
Cm        60    11.36       7.6
Cm        40    11.33      15.1
P1        40    11.33      17.5
Cm        40    11.31      19.9
P1        40    11.33      20.0
P1        40    11.79      67.9
Cm        20    11.22      68.9
P1        40    11.87      69.0
Cm        20    11.32      70.0
P1        40    11.78      75.1
P1        40    11.80      76.0

The lowest of them:
Cm; a 6.360, b 11.017, c 19.698, α 90.0, β 96.2, γ 90.0
Tb 2a 0.078 0.000 0.239
Tb 4b 0.468 0.333 0.405
Tb 2a 0.247 0.000 0.739
Tb 2a 0.965 0.000 0.905
Tb 4b 0.355 0.335 0.072
Tb 4b 0.080 0.334 0.239
Tb 4b 0.245 0.334 0.739
Tb 4b 0.969 0.335 0.905
Tb 2a 0.468 0.000 0.405
Tb 2a 0.360 0.000 0.072
H 4b 0.749 0.333 0.248
H 4b 0.423 0.341 0.292
H 2a 0.124 0.000 0.354
H 4b 0.798 0.333 0.394
H 2a 0.921 0.000 0.789
H 4b 0.585 0.333 0.755
H 2a 0.269 0.000 0.852
H 4b 0.639 0.333 0.917
H 2a 0.343 0.000 0.957
H 2a 0.026 0.000 0.019
H 2a 0.011 0.000 0.125
H 4b 0.695 0.333 0.086
H 4b 0.404 0.324 0.186
H 4b 0.114 0.330 0.354
H 4b 0.934 0.338 0.789
H 4b 0.291 0.326 0.852
H 4b 0.306 0.346 0.957
H 4b 0.996 0.323 0.019
H 4b 0.056 0.348 0.125
H 2a 0.741 0.000 0.223
H 2a 0.446 0.000 0.292
H 2a 0.796 0.000 0.388
H 2a 0.582 0.000 0.746
H 2a 0.628 0.000 0.886
H 2a 0.683 0.000 0.049
H 2a 0.376 0.000 0.186
Cl 2a 0.163 0.000 0.496
Cl 2a 0.886 0.000 0.648
Cl 4b 0.166 0.335 0.496
Cl 4b 0.880 0.331 0.648
Tb has 10 or 11 H/Cl at 2.12–2.78 Å.

The lowest states of the two searches for Tb5H11Cl4, in the potential:
group  atoms  Å³/atom  meV/atom
P3m1      20    13.40       0.0
P1        20    13.41       0.0
R3m       20    13.43       0.2
P1        20    13.44       0.2
P1        20    13.47       0.7
P1        20    13.47       0.7
P1        60    13.46       9.3
Cm        20    13.46       9.8
Cm        40    13.38      16.8
P1        40    13.40      16.9
Cm        20    13.34      24.0
Cc        40    13.33      24.0

The lowest of them:
Cm; a 6.392, b 3.690, c 22.730, α 90.0, β 90.0, γ 90.0
Tb 2a 0.362 0.000 0.784
Tb 2a 0.362 0.000 0.070
Tb 2a 0.029 0.000 0.213
Tb 2a 0.363 0.000 0.356
Tb 2a 0.195 0.500 0.642
H 2a 0.029 0.000 0.774
H 2a 0.196 0.500 0.740
H 2a 0.196 0.500 0.082
H 2a 0.029 0.000 0.114
H 2a 0.363 0.000 0.167
H 2a 0.196 0.500 0.213
H 2a 0.363 0.000 0.258
H 2a 0.197 0.500 0.344
H 2a 0.030 0.000 0.312
H 2a 0.029 0.000 0.652
H 2a 0.362 0.000 0.686
Cl 2a 0.196 0.500 0.862
Cl 2a 0.029 0.000 0.992
Cl 2a 0.030 0.000 0.434
Cl 2a 0.362 0.000 0.564
Tb has 10 or 11 H/Cl at 2.13–2.77 Å.

The lowest states of the two searches for Tb4H9Cl2, in the potential:
group  atoms  Å³/atom  meV/atom
P-3m1     15    12.32       0.0
P-3m1     15    12.32       0.0
R-3m      15    12.35       0.3
R-3m      15    12.36       0.3
P3m1      15    12.60       2.2
R3m       15    12.59       2.2
P1        15    12.67       3.0
Cm        30    12.24       4.9
Cm        15    12.34       6.1
Cm        15    12.37       6.4
Cm        15    12.37       6.4
R3m       15    12.11       9.4

The lowest of them:
P-3m1; a 3.691, b 3.691, c 15.661, α 90.0, β 90.0, γ 120.0
Tb 2d 0.333 0.667 0.909
Tb 2c 0.000 0.000 0.294
H 2d 0.333 0.667 0.276
H 2c 0.000 0.000 0.148
H 1a 0.000 0.000 0.000
H 2d 0.667 0.333 0.941
H 2d 0.667 0.333 0.230
Cl 2d 0.333 0.667 0.594
Tb has 10 or 11 H/Cl at 2.15–2.77 Å.

The lowest states of the two searches for Tb2H4Cl, in the potential:
group  atoms  Å³/atom  meV/atom
P-3m1     14    13.23       0.0
P-3m1     14    13.23       0.0
R-3m      14    13.27       0.3
C2/m      14    13.26       0.3
C2/m      14    13.33       1.0
R3m       14    13.01       7.7
R3m       14    13.00       7.7
R3m       14    13.02       7.7
P1        63    13.14       8.0
Cm        28    13.01      10.5
R3m       21    13.08      10.8
Cm        21    13.02      11.7

The lowest of them:
P-3m1; a 3.688, b 3.688, c 15.720, α 90.0, β 90.0, γ 120.0
Tb 2c 0.000 0.000 0.706
Tb 2d 0.667 0.333 0.908
H 2d 0.667 0.333 0.277
H 2d 0.667 0.333 0.051
H 2d 0.667 0.333 0.768
H 2c 0.000 0.000 0.147
Cl 2d 0.667 0.333 0.593
Tb has 8 or 10 H/Cl at 2.15–2.77 Å.

The lowest states of the two searches for Tb4H7Cl2, in the potential:
group  atoms  Å³/atom  meV/atom
Cm        26    14.06       0.0
R3m       26    14.08       0.2
R3m       13    14.06       1.5
R3m       13    14.07       1.6
Cm        26    13.93       4.6
Cm        26    13.96       4.6
Cm        26    13.96       4.8
R3m       26    13.83       9.2
P3m1      13    13.81      10.6
R3m       13    13.84      10.8
Cm        26    13.80      11.6
Pm        26    13.85      11.9

The lowest of them:
P1; a 3.699, b 3.700, c 30.907, α 93.4, β 90.0, γ 120.0
Tb 0.678 0.665 0.461
Tb 0.377 0.062 0.559
Tb 0.173 0.657 0.966
Tb 0.537 0.384 0.058
Tb 0.980 0.270 0.368
Tb 0.075 0.457 0.654
Tb 0.775 0.858 0.757
Tb 0.905 0.120 0.161
H 0.751 0.809 0.682
H 0.353 0.015 0.486
H 0.702 0.712 0.534
H 0.513 0.336 0.985
H 0.197 0.704 0.037
H 0.004 0.317 0.439
H 0.439 0.186 0.749
H 0.653 0.617 0.388
H 0.051 0.410 0.582
H 0.879 0.069 0.086
H 0.235 0.781 0.152
H 0.098 0.504 0.725
H 0.401 0.110 0.632
H 0.561 0.432 0.129
Cl 0.591 0.491 0.218
Cl 0.822 0.955 0.911
Cl 0.295 0.900 0.313
Cl 0.128 0.562 0.815
Tb has 7 to 10 H/Cl at 2.15–2.78 Å.

The lowest states of the two searches for Tb2H3Cl, in the potential:
group  atoms  Å³/atom  meV/atom
P-3m1     12    15.00       0.0
R-3m      12    15.06       0.4
R-3m      12    15.05       0.4
P1        48    15.07      12.7
R3m       24    14.99      18.5
R3m       24    15.07      21.7
Cm        48    15.02      22.8
Pm        24    14.98      25.2
Pm        24    15.03      25.6
Cm        24    15.01      26.7
R3m       12    15.05      28.8
Pm        24    15.04      31.8

The lowest of them:
C2/m; a 6.428, b 3.713, c 15.088, α 90.0, β 90.0, γ 90.0
Tb 4i 0.000 0.000 0.210
Tb 4i 0.334 0.000 0.600
H 4i 0.667 0.000 0.549
H 4i 0.000 0.000 0.355
H 4i 0.334 0.000 0.750
Cl 4i 0.333 0.000 0.097
Tb has 7 or 8 H/Cl at 2.18–2.74 Å.

The lowest states of the two searches for Tb2H3Cl2, in the potential:
group  atoms  Å³/atom  meV/atom
P63mc     14    16.13       0.0
P1        28    16.19       0.2
P3m1       7    16.17       0.4
P3m1       7    16.17       0.4
R3m       14    16.18       0.4
R3m        7    16.18       0.4
R3m        7    16.19       0.4
Cmc21     14    16.23       0.8
Cm        21    16.20       2.0
Cm        21    15.95       3.9
R3m       21    16.07       4.2
Cm        14    15.99       5.6

The lowest of them:
P63mc; a 3.703, b 3.703, c 19.015, α 90.0, β 90.0, γ 120.0
Tb 2b 0.333 0.667 0.426
Tb 2b 0.333 0.667 0.091
H 2b 0.333 0.667 0.979
H 2b 0.667 0.333 0.053
H 2a 0.000 0.000 0.935
Cl 2b 0.333 0.667 0.833
Cl 2a 0.000 0.000 0.680
Tb has 7 or 10 H/Cl at 2.13–2.78 Å.

The lowest states of the two searches for TbHCl, in the potential:
group  atoms  Å³/atom  meV/atom
R-3m       6    18.46       0.0
R-3m       6    18.46       0.0
C2/m      12    18.51       0.2
P63mc     12    18.50       0.2
R-3m       6    18.56       0.4
R-3m       6    18.56       0.4
C2/m       6    18.72       2.5
P1        18    18.49      21.5
Cm        24    18.43      25.0
Cm        24    18.48      25.5
P1        24    18.52      25.7
P1        24    18.51      28.5

The lowest of them:
R-3m; a 3.758, b 3.758, c 27.164, α 90.0, β 90.0, γ 120.0
Tb 6c 0.333 0.667 0.051
H 6c 0.000 0.000 0.303
Cl 6c 0.000 0.000 0.113
Tb has 7 H/Cl at 2.20–2.75 Å.

The lowest states of the two searches for TbH3, in the potential:
group  atoms  Å³/atom  meV/atom
P63cm     24     9.46       0.0
P63cm     24     9.46       0.0
R-3       24     9.48       1.8
R-3       24     9.48       1.8
Pbca      32     9.47       3.0
Pbca      32     9.47       3.0
P1        64     9.51       4.6
Cm        36     9.36      11.7
Cm        36     9.36      11.7
P-1       48     9.37      16.4
P-1       48     9.37      16.4
C2/m      48     9.40      17.7

The lowest of them:
P63cm; a 6.324, b 6.324, c 6.556, α 90.0, β 90.0, γ 120.0
Tb 6c 0.330 0.330 0.250
H 6c 0.695 0.695 0.408
H 6c 0.646 0.646 0.092
H 2a 0.000 0.000 0.183
H 4b 0.333 0.667 0.295
Tb has 11 H at 2.13–2.53 Å.
